# Thermal expansion and heat capacity: Cs7K6Rb7Tl7N9, polymorph F1

The nominal charges in Cs7K6Rb7Tl7N9 are Cs +1, K +1, Rb +1, Tl +1 and N -3.

The phonons here are calculated in the learned interatomic potential that was used for the structure search.

Polymorph F1 is an ensemble of orderings, and the values are those of ordering F1-950 (P1, 36 atoms) alone. It stands for 7% of the weight at 300 K, which is its own and that of any other orderings that weren't calculated and are assigned to it. It is periodic, so disorder among the sites isn't included.

## Polymorph F1

The ordering (P1, 36 atoms) was taken from DFT and relaxed again in the learned potential, since phonons need a structure at rest in the forces that are used. Its volume went from 46.776 to 45.741 Å³ per atom, a change of −2.2%, and the furthest that an atom moved within the cell was 0.515 Å. The conventional cell is then a = 8.585, b = 9.242 and c = 22.844 Å, with α = 86.3°, β = 88.8° and γ = 65.6°.

The force constants come from moving each of the 36 atoms of the primitive cell by ±0.02 Å along three axes, in a supercell of 1008 atoms whose shortest repeat is 37.0 Å. On a mesh of 12×10×4 wave vectors, which avoids Γ, the frequencies reach 62.23 THz and average 4.82 THz. The lowest is 0.07 THz, so none is imaginary.

The harmonic modes give the following.

| T (K) | Heat capacity at a fixed cell (J/(K mol of atoms)) | Vibrational entropy (J/(K mol of atoms)) |
| --- | --- | --- |
| 50 | 16.64 | 15.97 |
| 100 | 20.82 | 29.11 |
| 150 | 22.11 | 37.84 |
| 200 | 22.68 | 44.29 |
| 250 | 23.01 | 49.39 |
| 300 | 23.23 | 53.60 |
| 350 | 23.39 | 57.20 |
| 400 | 23.53 | 60.33 |
| 450 | 23.65 | 63.11 |
| 500 | 23.75 | 65.60 |
| 600 | 23.94 | 69.95 |
| 700 | 24.09 | 73.65 |
| 800 | 24.22 | 76.88 |
| 900 | 24.33 | 79.74 |
| 1000 | 24.42 | 82.31 |

As a test, six supercells were drawn from the harmonic phonons' own distribution of displacements, with zero-point motion. This is the rms force that the harmonic constants miss in them, as a share of the whole, at the first of 100, 300 and 600 K where it passes 40%. The test's supercell is smaller than the phonons', and has harmonic constants of its own. A large share need not shift an element's mean frequency much.

| T (K) | All atoms of F1 | N | Cs | Tl | Rb | K |
| --- | --- | --- | --- | --- | --- | --- |
| 100 | 66% | 66% | 46% | 21% | 34% | 42% |

Polymorph F1's thermal expansion couldn't be calculated. To first order, warming to 300 K would strain it by 1.3% in the mean and 4.6% along one direction, and that theory is used only up to 1.7% and 3%. On the 12×10×4 mesh that gives the expansion, which can miss softer modes between its points, its lowest interpolated branch reaches 0.07 THz, and so soft a branch can make the strains from warming far too large. For these phonons DFT's structure of F1 was relaxed afresh in the learned potential, which changed it by −2.2% in volume and up to 0.52 Å in an atom's place. The phonons are those of the result, which can differ from the search's structure too. In F1 66% of the rms force at 100 K isn't harmonic, so its values at that temperature and above are rough. No separate long-range electric term is added to the phonons, so the splitting of longitudinal from transverse optical modes is missing at Γ and rough near it. Values above room temperature assume that the phase survives. The electrons' heat capacity is left out.
